# Local structure and the atoms' vibrations: Cs8Sr2Mn2HgPb3Br24, polymorph S369

The nominal charges in Cs8Sr2Mn2HgPb3Br24 are Cs +1, Sr +2, Mn +2, Hg +2, Pb +2 and Br -1.

Local structure and the atoms' vibrations of polymorph S369: near contacts, from the learned potential's harmonic phonons
| Pair | Contacts in the primitive cell | Mean length (Å) | Static variance (Å²) | Thermal σ² at 20 K (Å²) | At 300 K | Range of lengths (Å) | Range of σ² at 300 K |
| --- | --- | --- | --- | --- | --- | --- | --- |
| Mn–Br | 12 | 2.695 | 0.0022 | 0.0037 | 0.0133 | 2.620 to 2.761 | 0.0087 to 0.0174 |
| Sr–Br | 12 | 2.982 | 0.0003 | 0.0028 | 0.0093 | 2.955 to 3.026 | 0.0083 to 0.0106 |
| Cs–Br | 78 | 3.842 | 0.0476 | 0.0091 | 0.0910 | 3.470 to 4.395 | 0.0197 to 0.6202 |
| Hg–Br from 2.55 Å | 4 | 2.648 | 0.0060 | 0.0023 | 0.0102 | 2.553 to 2.737 | 0.0053 to 0.0160 |
| Hg–Br from 3.37 Å | 2 | 3.373 | 0.0000 | 0.0101 | 0.1105 | 3.367 to 3.378 | 0.0996 to 0.1214 |
| Pb–Br | 18 | 2.999 | 0.0103 | 0.0030 | 0.0157 | 2.816 to 3.192 | 0.0089 to 0.0227 |

The atoms' vibrations in S369, where β is the reduced partition function ratio for a nominal isotope one unit heavier than the element's mean mass
| Element | Kinetic energy at 300 K (meV) | Mean force constant (N/m) | 1000 ln β per mass unit at 300 K | At 600 K |
| --- | --- | --- | --- | --- |
| Mn | 40.46 | 74 | 1.16 | 0.29 |
| Br | 39.46 | 43 | 0.32 | 0.08 |
| Sr | 40.11 | 93 | 0.58 | 0.15 |
| Cs | 38.97 | 20 | 0.05 | 0.01 |
| Hg | 39.33 | 89 | 0.11 | 0.03 |
| Pb | 39.21 | 71 | 0.08 | 0.02 |

Limits and warnings
The motion is harmonic, so the peaks are symmetric. These values have no error bar of their own.
For these phonons DFT's structure of S369 was relaxed afresh in the learned potential, which changed it by −1.3% in volume and up to 0.83 Å in an atom's place. The phonons are those of the result, which can differ from the search's structure too.
In the learned potential S369 doesn't keep DFT's structure (Pm). Relaxed and then shaken, it falls by a further 1.4 meV per atom to a distorted one (P1), and its phonons are those of that structure.
With the force constants interpolated between the supercell's own wave vectors, S369 has imaginary modes down to 0.16i THz, which are left out of any sum that meets them. At q = (2/9, 4/9, −4/9) in the conventional cell's reciprocal axes, interpolation gives 0.16i THz, and a supercell that holds that wave vector gives 0.06i THz. That is too slight to show an instability.
The potential has no spins, so magnetic order, its heat capacity and its coupling to the lattice are left out.
In S369 46% of the rms force at 300 K isn't harmonic, so its values at that temperature and above are rough.
No separate long-range electric term is added to the phonons, so the splitting of longitudinal from transverse optical modes is missing at Γ and rough near it.
The Cs–Br shell has no clear end, as the next distance after 4.395 Å is 4.576 Å.
Neutrons are strongly absorbed by natural Hg, and that absorption is left out.

Wall time and hardware
The phonons, the pair distributions and the neutron spectra together, in the learned potential, for S369 (40 atoms in the cell): 29 s on one H100 and 20 CPU cores, both shared with up to five other calculations.
